# The linear electro-optic effect: K16CaPb11Br32O4, polymorph F1

The nominal charges in K16CaPb11Br32O4 are K +1, Ca +2, Pb +2, Br -1 and O -2.

## Ordering F1-1 (P1)

It stands for 77% of the polymorph at 300 K. Its modes are its own, so what follows isn't averaged with other orderings.

The modes are from r²SCAN+rVV10, and the response to a field from r²SCAN, in our DFT code.

A field changes the inverse of ε∞ by r times the field, which is the linear electro-optic effect. In a field too fast for the crystal to change its shape, r has two parts. The electrons' is −4d/n⁴ along a principal axis, from the second-harmonic tensor d that was calculated with the piezoelectricity. In pm/V, with the light's pairs xx, yy, zz, yz, xz and xy as rows and the field along x, y and z as columns, it is:

```
-0.189  -0.095   0.300
-0.444  -0.044  -0.426
 0.032   0.357  -0.187
-0.099  -0.416   0.360
 0.293  -0.101   0.029
-0.096  -0.452  -0.108
```

The ions' part comes from modes that both carry a dipole p and have a Raman tensor R. A field E moves the mode by p·E/ω², which changes ε∞ by 4πR/V times that. The dipoles and tensors are those calculated for the infrared and Raman spectra. Each mode gives the following to r₃₃, the largest entry of the whole, and to its own largest entry, in pm/V:

| cm⁻¹ | Symmetry | Size of p (e/√amu) | Size of R (Å²/√amu) | To r₃₃ | Its largest |
| --- | --- | --- | --- | --- | --- |
| 13.5 | A | 0.0322 | 0.217 | 0.1191 | 0.2710 |
| 19.2 | A | 0.0353 | 0.159 | -0.0376 | 0.1227 |
| 19.7 | A | 0.0474 | 0.421 | 0.0332 | 0.3047 |
| 21.9 | A | 0.0629 | 0.455 | -0.2612 | 0.2655 |
| 23.0 | A | 0.0472 | 0.538 | -0.4711 | 0.4711 |
| 25.1 | A | 0.0483 | 0.226 | -0.0029 | 0.1148 |
| 25.5 | A | 0.0142 | 0.230 | 0.0057 | 0.0388 |
| 27.7 | A | 0.0745 | 0.518 | 0.0133 | 0.3561 |
| 29.0 | A | 0.0717 | 0.239 | -0.0671 | 0.1609 |
| 30.1 | A | 0.0681 | 0.319 | 0.0090 | 0.1730 |
| 31.5 | A | 0.0465 | 0.121 | 0.0040 | 0.0272 |
| 32.1 | A | 0.0572 | 0.598 | -0.0061 | 0.2466 |
| 32.3 | A | 0.0631 | 0.372 | -0.0096 | 0.1483 |
| 33.9 | A | 0.0851 | 0.311 | 0.0186 | 0.1319 |
| 34.9 | A | 0.0962 | 0.607 | -0.0283 | 0.2318 |
| 36.5 | A | 0.0652 | 0.284 | 0.0935 | 0.1051 |
| 37.0 | A | 0.1118 | 0.425 | -0.0983 | 0.2054 |
| 37.5 | A | 0.0239 | 0.216 | -0.0097 | 0.0261 |
| 39.1 | A | 0.0914 | 0.476 | 0.1733 | 0.1751 |
| 39.6 | A | 0.0541 | 0.410 | -0.0634 | 0.1440 |
| 39.9 | A | 0.0823 | 0.361 | -0.0882 | 0.0882 |
| 40.4 | A | 0.0618 | 0.315 | -0.0072 | 0.0999 |
| 41.0 | A | 0.0629 | 0.107 | -0.0214 | 0.0265 |
| 41.5 | A | 0.0518 | 0.389 | 0.0279 | 0.0973 |
| 42.0 | A | 0.1296 | 0.688 | 0.0258 | 0.4132 |
| 42.8 | A | 0.0680 | 0.189 | -0.0142 | 0.0392 |
| 43.7 | A | 0.0306 | 0.398 | -0.0032 | 0.0490 |
| 44.2 | A | 0.1019 | 0.202 | 0.0108 | 0.0736 |
| 44.4 | A | 0.0496 | 0.294 | 0.0458 | 0.0458 |
| 45.1 | A | 0.0726 | 0.280 | -0.1043 | 0.1043 |
| 45.7 | A | 0.0868 | 0.509 | 0.0118 | 0.1397 |
| 45.9 | A | 0.0481 | 0.150 | 0.0158 | 0.0361 |
| 46.6 | A | 0.0546 | 0.314 | -0.0005 | 0.0468 |
| 47.8 | A | 0.2069 | 0.554 | -0.0027 | 0.2189 |
| 47.8 | A | 0.0633 | 0.194 | 0.0063 | 0.0614 |
| 49.1 | A | 0.0597 | 0.425 | -0.0125 | 0.0714 |
| 49.5 | A | 0.0756 | 1.171 | -0.2333 | 0.2333 |
| 49.9 | A | 0.0642 | 0.425 | -0.0772 | 0.0772 |
| 50.9 | A | 0.1103 | 0.211 | -0.0643 | 0.0683 |
| 51.5 | A | 0.0929 | 0.361 | -0.0149 | 0.0739 |
| 52.3 | A | 0.0961 | 0.442 | 0.0273 | 0.0748 |
| 53.7 | A | 0.0541 | 0.485 | 0.0068 | 0.0721 |
| 54.1 | A | 0.1058 | 0.378 | -0.1042 | 0.1042 |
| 54.8 | A | 0.0744 | 0.397 | -0.0739 | 0.0739 |
| 55.3 | A | 0.2375 | 0.842 | -0.1443 | 0.4584 |
| 55.8 | A | 0.0686 | 0.305 | -0.0085 | 0.0510 |
| 56.7 | A | 0.1359 | 0.479 | -0.0190 | 0.1223 |
| 57.1 | A | 0.1226 | 0.255 | -0.0052 | 0.0961 |
| 57.7 | A | 0.0604 | 0.456 | -0.0219 | 0.0386 |
| 58.7 | A | 0.0700 | 0.545 | -0.0065 | 0.0906 |
| 59.4 | A | 0.1410 | 0.674 | -0.1006 | 0.1502 |
| 59.8 | A | 0.1475 | 0.297 | -0.0117 | 0.0969 |
| 61.4 | A | 0.1699 | 0.764 | -0.0037 | 0.2740 |
| 61.6 | A | 0.1035 | 0.300 | -0.0280 | 0.0762 |
| 62.2 | A | 0.0726 | 0.314 | 0.0128 | 0.0554 |
| 62.4 | A | 0.2019 | 0.512 | -0.0531 | 0.1607 |
| 63.2 | A | 0.1348 | 0.434 | -0.0382 | 0.0881 |
| 63.6 | A | 0.1403 | 0.556 | -0.1058 | 0.1374 |
| 64.0 | A | 0.3257 | 0.920 | -0.4890 | 0.5040 |
| 64.8 | A | 0.2684 | 0.552 | -0.0859 | 0.2305 |
| 65.5 | A | 0.2553 | 0.752 | 0.0465 | 0.3612 |
| 66.1 | A | 0.0850 | 0.404 | -0.0037 | 0.0508 |
| 66.3 | A | 0.1506 | 0.907 | -0.1659 | 0.1659 |
| 68.2 | A | 0.1189 | 0.324 | -0.0305 | 0.0443 |
| 68.7 | A | 0.0576 | 0.625 | 0.0242 | 0.0357 |
| 69.1 | A | 0.0785 | 0.285 | 0.0111 | 0.0442 |
| 69.9 | A | 0.1162 | 0.433 | -0.0131 | 0.0537 |
| 70.1 | A | 0.1206 | 0.656 | 0.0461 | 0.0930 |
| 70.6 | A | 0.1697 | 0.473 | 0.0531 | 0.0832 |
| 71.5 | A | 0.2493 | 0.686 | -0.0182 | 0.2185 |
| 71.9 | A | 0.1160 | 0.581 | -0.0799 | 0.0799 |
| 72.3 | A | 0.1832 | 0.546 | -0.1136 | 0.1136 |
| 72.5 | A | 0.1667 | 0.365 | -0.0058 | 0.0803 |
| 72.9 | A | 0.0916 | 0.594 | -0.0685 | 0.0712 |
| 73.2 | A | 0.3145 | 0.474 | 0.0005 | 0.2157 |
| 74.7 | A | 0.1841 | 0.738 | 0.0693 | 0.1466 |
| 75.5 | A | 0.1557 | 0.766 | 0.0287 | 0.1249 |
| 75.6 | A | 0.2140 | 0.793 | -0.0774 | 0.1575 |
| 76.7 | A | 0.2972 | 0.563 | -0.0189 | 0.1676 |
| 77.1 | A | 0.1203 | 0.574 | -0.0525 | 0.0631 |
| 77.5 | A | 0.1651 | 0.524 | 0.1326 | 0.1326 |
| 78.4 | A | 0.3025 | 0.466 | -0.0399 | 0.2157 |
| 78.6 | A | 0.0960 | 0.445 | 0.0085 | 0.0428 |
| 79.6 | A | 0.2195 | 0.392 | 0.0284 | 0.1217 |
| 79.9 | A | 0.0418 | 0.514 | 0.0201 | 0.0209 |
| 80.9 | A | 0.2037 | 0.569 | -0.0482 | 0.1582 |
| 81.1 | A | 0.0493 | 1.099 | 0.0030 | 0.0672 |
| 81.6 | A | 0.3389 | 0.355 | -0.0366 | 0.1948 |
| 82.3 | A | 0.2349 | 0.311 | 0.0951 | 0.0951 |
| 83.1 | A | 0.3055 | 0.715 | -0.1388 | 0.2300 |
| 83.7 | A | 0.0379 | 0.305 | -0.0003 | 0.0174 |
| 84.1 | A | 0.0912 | 0.613 | -0.0112 | 0.0473 |
| 84.7 | A | 0.1252 | 0.680 | -0.0089 | 0.0677 |
| 84.8 | A | 0.2245 | 0.235 | -0.0351 | 0.0472 |
| 85.7 | A | 0.2362 | 0.539 | -0.1181 | 0.1181 |
| 87.1 | A | 0.2435 | 0.431 | -0.0010 | 0.1602 |
| 88.1 | A | 0.1258 | 0.578 | -0.0551 | 0.0551 |
| 88.4 | A | 0.3037 | 0.769 | -0.0008 | 0.1647 |
| 89.6 | A | 0.1252 | 0.446 | -0.0204 | 0.0468 |
| 90.3 | A | 0.2202 | 0.971 | -0.0789 | 0.2227 |
| 90.6 | A | 0.2591 | 0.563 | 0.0561 | 0.1147 |
| 91.6 | A | 0.0447 | 0.544 | 0.0038 | 0.0202 |
| 92.4 | A | 0.3112 | 0.531 | 0.0245 | 0.1302 |
| 93.2 | A | 0.3660 | 0.519 | 0.0589 | 0.1689 |
| 93.5 | A | 0.1881 | 0.599 | -0.0271 | 0.0930 |
| 93.9 | A | 0.0535 | 0.614 | 0.0005 | 0.0274 |
| 95.0 | A | 0.1793 | 0.485 | -0.0005 | 0.0835 |
| 95.9 | A | 0.1416 | 0.736 | 0.1013 | 0.1013 |
| 97.4 | A | 0.2125 | 0.481 | -0.0247 | 0.0575 |
| 97.7 | A | 0.2394 | 0.344 | -0.0744 | 0.0744 |
| 99.6 | A | 0.0763 | 0.421 | -0.0045 | 0.0257 |
| 100.8 | A | 0.2495 | 0.406 | 0.0094 | 0.0843 |
| 101.0 | A | 0.2719 | 0.963 | -0.1055 | 0.2120 |
| 101.4 | A | 0.1567 | 0.753 | 0.0021 | 0.0735 |
| 102.1 | A | 0.2220 | 0.826 | -0.0632 | 0.1002 |
| 102.8 | A | 0.3364 | 0.513 | 0.0276 | 0.1382 |
| 103.6 | A | 0.3043 | 0.571 | 0.0298 | 0.1231 |
| 104.3 | A | 0.1683 | 0.593 | -0.0020 | 0.0587 |
| 104.9 | A | 0.2444 | 0.381 | 0.0114 | 0.0671 |
| 106.0 | A | 0.1333 | 0.424 | 0.0079 | 0.0292 |
| 106.7 | A | 0.2978 | 0.458 | 0.0178 | 0.0765 |
| 107.9 | A | 0.1341 | 0.853 | -0.0102 | 0.0933 |
| 108.5 | A | 0.1270 | 0.281 | 0.0069 | 0.0243 |
| 109.1 | A | 0.1493 | 0.466 | -0.0443 | 0.0443 |
| 109.6 | A | 0.1889 | 0.421 | -0.0188 | 0.0317 |
| 109.8 | A | 0.2800 | 1.333 | -0.0203 | 0.3110 |
| 110.9 | A | 0.0806 | 0.656 | 0.0263 | 0.0292 |
| 111.9 | A | 0.2479 | 0.630 | -0.0500 | 0.0677 |
| 112.8 | A | 0.2735 | 0.666 | -0.0166 | 0.0967 |
| 113.2 | A | 0.0691 | 0.435 | -0.0016 | 0.0138 |
| 113.4 | A | 0.2523 | 0.958 | -0.1044 | 0.1202 |
| 115.0 | A | 0.2627 | 0.553 | 0.0022 | 0.0821 |
| 115.5 | A | 0.1198 | 0.390 | -0.0009 | 0.0259 |
| 115.8 | A | 0.0779 | 0.603 | -0.0002 | 0.0252 |
| 116.7 | A | 0.1687 | 0.996 | -0.0629 | 0.0650 |
| 117.4 | A | 0.2680 | 1.128 | -0.2121 | 0.2121 |
| 117.9 | A | 0.1848 | 0.601 | 0.0488 | 0.0599 |
| 119.6 | A | 0.3033 | 0.494 | -0.0059 | 0.0814 |
| 120.2 | A | 0.2478 | 1.341 | -0.0619 | 0.2050 |
| 120.5 | A | 0.1711 | 0.820 | 0.0232 | 0.0805 |
| 121.8 | A | 0.3075 | 1.002 | -0.0611 | 0.1525 |
| 122.2 | A | 0.1661 | 0.442 | -0.0078 | 0.0509 |
| 123.7 | A | 0.0866 | 0.417 | 0.0161 | 0.0217 |
| 124.1 | A | 0.3146 | 0.510 | -0.0018 | 0.0698 |
| 124.4 | A | 0.3451 | 1.153 | -0.0979 | 0.1629 |
| 125.0 | A | 0.1375 | 0.343 | 0.0083 | 0.0237 |
| 125.8 | A | 0.1109 | 0.712 | -0.0282 | 0.0282 |
| 126.2 | A | 0.0795 | 0.677 | -0.0023 | 0.0287 |
| 127.6 | A | 0.3299 | 0.547 | 0.0088 | 0.1120 |
| 127.9 | A | 0.2545 | 0.576 | -0.0525 | 0.0525 |
| 129.0 | A | 0.1243 | 1.461 | -0.0154 | 0.1019 |
| 130.3 | A | 0.1637 | 0.885 | -0.0663 | 0.0663 |
| 130.8 | A | 0.4387 | 1.210 | 0.0361 | 0.2159 |
| 130.9 | A | 0.1072 | 0.764 | 0.0015 | 0.0399 |
| 133.1 | A | 0.1934 | 0.887 | -0.0436 | 0.0537 |
| 133.7 | A | 0.0893 | 0.522 | -0.0027 | 0.0228 |
| 134.2 | A | 0.0967 | 0.601 | -0.0039 | 0.0267 |
| 137.4 | A | 0.1284 | 0.408 | -0.0002 | 0.0188 |
| 138.2 | A | 0.1565 | 0.632 | 0.0030 | 0.0366 |
| 139.1 | A | 0.0892 | 0.464 | 0.0007 | 0.0147 |
| 140.2 | A | 0.1668 | 0.883 | 0.0017 | 0.0366 |
| 141.4 | A | 0.2445 | 1.159 | -0.0175 | 0.0953 |
| 141.4 | A | 0.3006 | 0.744 | 0.0192 | 0.0893 |
| 144.7 | A | 0.1087 | 0.907 | -0.0020 | 0.0255 |
| 146.9 | A | 0.1606 | 2.345 | -0.0123 | 0.1130 |
| 147.9 | A | 0.2694 | 0.606 | -0.0044 | 0.0453 |
| 151.4 | A | 0.4587 | 2.188 | -0.2816 | 0.2816 |
| 153.7 | A | 0.1868 | 0.550 | -0.0050 | 0.0235 |
| 154.0 | A | 0.2128 | 2.010 | 0.0247 | 0.0943 |
| 156.6 | A | 0.1596 | 0.532 | -0.0225 | 0.0229 |
| 158.9 | A | 0.1904 | 1.019 | -0.0175 | 0.0567 |
| 160.8 | A | 0.2221 | 1.347 | -0.0831 | 0.0831 |
| 163.5 | A | 0.2645 | 1.622 | -0.0369 | 0.0841 |
| 167.9 | A | 0.1129 | 1.609 | -0.0372 | 0.0410 |
| 181.8 | A | 0.2093 | 1.378 | -0.0166 | 0.0589 |
| 185.6 | A | 0.1715 | 1.197 | -0.0157 | 0.0481 |
| 195.8 | A | 0.3251 | 1.267 | -0.0906 | 0.0906 |
| 200.7 | A | 0.1947 | 0.403 | 0.0107 | 0.0199 |
| 222.2 | A | 0.1879 | 0.858 | 0.0037 | 0.0235 |
| 270.1 | A | 0.3540 | 2.169 | -0.0625 | 0.0889 |
| 311.3 | A | 0.4433 | 0.769 | 0.0160 | 0.0215 |
| 345.6 | A | 0.3798 | 1.493 | 0.0217 | 0.0357 |
| 380.8 | A | 0.9900 | 1.486 | 0.0001 | 0.0694 |
| 408.2 | A | 0.7590 | 1.346 | -0.0031 | 0.0543 |
| 459.8 | A | 1.0276 | 1.004 | 0.0062 | 0.0343 |
| 466.5 | A | 1.1374 | 1.523 | 0.0110 | 0.0479 |
| 473.4 | A | 0.7424 | 1.345 | -0.0036 | 0.0503 |
| 534.8 | A | 0.6635 | 1.764 | -0.0202 | 0.0202 |
| 546.7 | A | 0.2227 | 1.239 | -0.0020 | 0.0056 |

Together with the electrons' part, the tensor at zero strain is:

```
-0.150  -0.998  -0.677
-1.484  -0.709  -2.844
 0.103   0.749  -4.581
 1.117  -4.190   0.930
-1.169   0.984   0.840
-1.376  -1.806   1.183
```

So r₃₃ is -0.187 from the electrons plus -4.394 from the ions, or -4.581 pm/V. The bound on d gives an error of 0.045, an error of 2.15 Å² in each atom's Raman slopes 0.952, the tests of the frequencies 0.003 and the error of ε∞ 0.043, which is 0.954 in quadrature. A slow field also strains the crystal, which adds a part that isn't included. The light's frequency is taken as zero.

The error bars are numerical, and rounded up. They leave out the functional's own error, which is usually the larger, and all effects of temperature.

## Ordering F1-40 (P1)

It stands for 23% of the polymorph at 300 K. Its modes are its own, so what follows isn't averaged with other orderings.

The modes are from r²SCAN+rVV10, and the response to a field from r²SCAN, in our DFT code.

A field changes the inverse of ε∞ by r times the field, which is the linear electro-optic effect. In a field too fast for the crystal to change its shape, r has two parts. The electrons' is −4d/n⁴ along a principal axis, from the second-harmonic tensor d that was calculated with the piezoelectricity. In pm/V, with the light's pairs xx, yy, zz, yz, xz and xy as rows and the field along x, y and z as columns, it is:

```
 0.120  -0.025   0.153
-0.324   0.380  -0.415
-0.048   0.385  -0.385
 0.096  -0.405   0.393
 0.150   0.089  -0.042
-0.025  -0.316   0.086
```

The ions' part comes from modes that both carry a dipole p and have a Raman tensor R. A field E moves the mode by p·E/ω², which changes ε∞ by 4πR/V times that. The dipoles and tensors are those calculated for the infrared and Raman spectra. Each mode gives the following to r₄₂, the largest entry of the whole, and to its own largest entry, in pm/V:

| cm⁻¹ | Symmetry | Size of p (e/√amu) | Size of R (Å²/√amu) | To r₄₂ | Its largest |
| --- | --- | --- | --- | --- | --- |
| 17.8 | A | 0.0463 | 0.225 | 0.0098 | 0.2213 |
| 20.4 | A | 0.0884 | 0.428 | -0.0140 | 0.7179 |
| 24.1 | A | 0.0153 | 0.078 | 0.0028 | 0.0213 |
| 25.1 | A | 0.0332 | 0.253 | -0.0086 | 0.0932 |
| 25.3 | A | 0.0689 | 0.260 | 0.0865 | 0.1541 |
| 26.5 | A | 0.0376 | 0.301 | -0.0811 | 0.0811 |
| 27.6 | A | 0.0527 | 0.351 | -0.0946 | 0.1141 |
| 29.3 | A | 0.0310 | 0.193 | -0.0107 | 0.0412 |
| 31.1 | A | 0.0735 | 0.348 | -0.0073 | 0.1331 |
| 32.1 | A | 0.0388 | 0.361 | 0.0570 | 0.1177 |
| 32.6 | A | 0.0210 | 0.579 | -0.0021 | 0.0633 |
| 34.0 | A | 0.2412 | 0.986 | -1.7809 | 1.7809 |
| 34.7 | A | 0.0817 | 0.468 | -0.2500 | 0.2500 |
| 35.4 | A | 0.0801 | 0.491 | -0.0738 | 0.1927 |
| 36.0 | A | 0.1478 | 0.685 | -0.0995 | 0.4111 |
| 36.5 | A | 0.0998 | 0.314 | -0.0255 | 0.1360 |
| 38.1 | A | 0.1513 | 0.433 | -0.1558 | 0.2354 |
| 38.6 | A | 0.0587 | 0.362 | 0.0069 | 0.0737 |
| 38.8 | A | 0.1326 | 0.302 | -0.0114 | 0.1464 |
| 39.5 | A | 0.0481 | 0.192 | -0.0128 | 0.0516 |
| 40.0 | A | 0.0466 | 0.495 | -0.0208 | 0.1209 |
| 41.0 | A | 0.1081 | 0.397 | -0.0825 | 0.1350 |
| 41.8 | A | 0.1098 | 0.415 | -0.0222 | 0.1629 |
| 42.5 | A | 0.0798 | 0.445 | -0.0017 | 0.1141 |
| 42.7 | A | 0.1339 | 0.338 | -0.0087 | 0.1156 |
| 44.4 | A | 0.0523 | 0.325 | -0.0012 | 0.0708 |
| 44.6 | A | 0.0738 | 0.385 | 0.0004 | 0.1207 |
| 45.0 | A | 0.0786 | 0.493 | -0.0625 | 0.0797 |
| 45.7 | A | 0.1805 | 0.559 | 0.0352 | 0.2808 |
| 46.3 | A | 0.2002 | 0.771 | -0.1294 | 0.4448 |
| 47.1 | A | 0.1601 | 0.530 | -0.0303 | 0.2294 |
| 47.4 | A | 0.0606 | 0.301 | -0.0611 | 0.0611 |
| 48.0 | A | 0.1074 | 0.279 | -0.0804 | 0.0813 |
| 49.0 | A | 0.1527 | 0.611 | 0.0421 | 0.2663 |
| 50.3 | A | 0.0570 | 0.277 | -0.0206 | 0.0304 |
| 50.6 | A | 0.1060 | 0.207 | -0.0011 | 0.0724 |
| 51.1 | A | 0.0959 | 0.962 | -0.1400 | 0.2039 |
| 51.6 | A | 0.1423 | 0.431 | -0.0338 | 0.1608 |
| 52.4 | A | 0.0520 | 0.433 | 0.0068 | 0.0480 |
| 53.4 | A | 0.0982 | 0.405 | -0.0489 | 0.0925 |
| 53.6 | A | 0.1950 | 0.476 | -0.0742 | 0.1423 |
| 54.5 | A | 0.1724 | 0.307 | 0.0217 | 0.1545 |
| 54.8 | A | 0.2264 | 0.529 | -0.0005 | 0.3151 |
| 56.1 | A | 0.2071 | 0.518 | -0.0544 | 0.2654 |
| 56.6 | A | 0.0744 | 0.274 | 0.0038 | 0.0546 |
| 56.9 | A | 0.1938 | 0.302 | -0.0063 | 0.1726 |
| 57.4 | A | 0.2306 | 0.790 | -0.0176 | 0.6389 |
| 58.3 | A | 0.2921 | 0.307 | 0.0165 | 0.1346 |
| 59.1 | A | 0.0966 | 0.685 | 0.0498 | 0.0967 |
| 59.5 | A | 0.1477 | 0.766 | -0.0767 | 0.1944 |
| 59.7 | A | 0.1199 | 0.588 | -0.1358 | 0.1358 |
| 60.9 | A | 0.0573 | 0.427 | 0.0017 | 0.0454 |
| 61.4 | A | 0.1329 | 0.470 | -0.0139 | 0.0913 |
| 61.9 | A | 0.2089 | 0.392 | 0.0134 | 0.1232 |
| 62.1 | A | 0.1876 | 0.638 | -0.1147 | 0.1656 |
| 62.6 | A | 0.0808 | 0.349 | 0.0060 | 0.0552 |
| 63.3 | A | 0.0612 | 0.242 | -0.0012 | 0.0295 |
| 63.6 | A | 0.1728 | 0.561 | -0.0879 | 0.1654 |
| 65.0 | A | 0.2380 | 0.455 | -0.0231 | 0.2057 |
| 65.3 | A | 0.2079 | 0.411 | 0.0082 | 0.1921 |
| 65.7 | A | 0.1076 | 0.186 | 0.0026 | 0.0370 |
| 66.3 | A | 0.0801 | 0.600 | 0.0011 | 0.0961 |
| 67.0 | A | 0.1162 | 0.383 | 0.0154 | 0.0720 |
| 67.7 | A | 0.0791 | 0.483 | -0.0052 | 0.0509 |
| 68.3 | A | 0.3351 | 0.774 | -0.1171 | 0.4247 |
| 68.7 | A | 0.2420 | 0.655 | 0.0049 | 0.2483 |
| 69.3 | A | 0.1159 | 0.329 | 0.0017 | 0.0673 |
| 70.0 | A | 0.2832 | 0.532 | -0.0078 | 0.2522 |
| 70.6 | A | 0.2007 | 0.561 | -0.0765 | 0.1253 |
| 71.0 | A | 0.1249 | 0.447 | 0.0053 | 0.0599 |
| 71.7 | A | 0.2099 | 0.575 | -0.0201 | 0.1476 |
| 72.3 | A | 0.2203 | 0.841 | -0.1760 | 0.2417 |
| 72.8 | A | 0.1037 | 0.385 | -0.0091 | 0.0360 |
| 73.0 | A | 0.0972 | 1.021 | -0.0516 | 0.1438 |
| 74.0 | A | 0.0870 | 0.438 | 0.0344 | 0.0483 |
| 74.7 | A | 0.1718 | 0.415 | 0.0069 | 0.0910 |
| 75.8 | A | 0.2233 | 0.560 | -0.0862 | 0.1273 |
| 76.3 | A | 0.3619 | 0.921 | -0.0203 | 0.4962 |
| 76.4 | A | 0.0833 | 0.159 | -0.0051 | 0.0092 |
| 77.4 | A | 0.1392 | 0.406 | 0.0162 | 0.0631 |
| 78.8 | A | 0.2295 | 0.886 | -0.0374 | 0.2141 |
| 79.4 | A | 0.0780 | 0.163 | 0.0036 | 0.0112 |
| 80.1 | A | 0.0845 | 0.183 | 0.0002 | 0.0163 |
| 80.3 | A | 0.2411 | 0.585 | -0.0254 | 0.1209 |
| 81.3 | A | 0.2607 | 0.326 | -0.0030 | 0.0693 |
| 81.9 | A | 0.1388 | 0.591 | 0.0099 | 0.0900 |
| 82.0 | A | 0.2213 | 0.276 | 0.0557 | 0.0557 |
| 82.8 | A | 0.2410 | 0.578 | -0.0037 | 0.1620 |
| 82.9 | A | 0.1452 | 0.507 | -0.0073 | 0.0590 |
| 83.7 | A | 0.1423 | 0.437 | 0.0063 | 0.0583 |
| 84.3 | A | 0.3589 | 0.716 | -0.0333 | 0.2497 |
| 85.6 | A | 0.3363 | 0.735 | 0.0629 | 0.2317 |
| 86.1 | A | 0.1312 | 0.435 | 0.0245 | 0.0409 |
| 86.3 | A | 0.2211 | 0.457 | 0.0318 | 0.0856 |
| 86.7 | A | 0.4100 | 0.540 | 0.0964 | 0.1755 |
| 87.9 | A | 0.1691 | 0.593 | -0.0444 | 0.0663 |
| 88.1 | A | 0.2375 | 0.776 | -0.1557 | 0.1557 |
| 89.1 | A | 0.2034 | 0.253 | -0.0022 | 0.0416 |
| 90.2 | A | 0.2438 | 0.745 | -0.0160 | 0.1951 |
| 91.4 | A | 0.1754 | 0.395 | -0.0074 | 0.0647 |
| 91.8 | A | 0.1320 | 0.742 | -0.0251 | 0.0965 |
| 92.3 | A | 0.1913 | 0.391 | 0.0000 | 0.1029 |
| 92.5 | A | 0.1674 | 0.675 | 0.0781 | 0.0781 |
| 93.7 | A | 0.0763 | 0.517 | -0.0253 | 0.0305 |
| 93.9 | A | 0.1639 | 0.609 | -0.0015 | 0.0640 |
| 94.8 | A | 0.0506 | 0.565 | 0.0012 | 0.0155 |
| 95.9 | A | 0.1622 | 0.417 | -0.0001 | 0.0638 |
| 97.2 | A | 0.1810 | 0.371 | -0.0178 | 0.0389 |
| 97.9 | A | 0.1586 | 0.561 | -0.0151 | 0.0365 |
| 98.5 | A | 0.2156 | 1.027 | 0.0330 | 0.1590 |
| 99.0 | A | 0.1662 | 0.424 | 0.0002 | 0.0697 |
| 99.7 | A | 0.1724 | 0.453 | -0.0148 | 0.0532 |
| 100.4 | A | 0.1059 | 0.716 | 0.0035 | 0.0565 |
| 100.6 | A | 0.0605 | 0.612 | -0.0187 | 0.0271 |
| 102.0 | A | 0.1487 | 0.401 | -0.0009 | 0.0526 |
| 102.5 | A | 0.1201 | 0.712 | 0.0039 | 0.0464 |
| 102.8 | A | 0.0934 | 0.479 | -0.0020 | 0.0470 |
| 103.3 | A | 0.3227 | 0.608 | -0.0236 | 0.1488 |
| 103.7 | A | 0.1992 | 0.332 | -0.0161 | 0.0320 |
| 105.1 | A | 0.2108 | 0.576 | -0.0443 | 0.0547 |
| 105.3 | A | 0.4627 | 1.005 | 0.0020 | 0.5366 |
| 106.0 | A | 0.2646 | 0.921 | -0.0576 | 0.2264 |
| 106.5 | A | 0.1768 | 0.294 | 0.0014 | 0.0380 |
| 107.2 | A | 0.2514 | 0.445 | 0.0009 | 0.0805 |
| 108.2 | A | 0.1331 | 0.493 | 0.0078 | 0.0403 |
| 108.9 | A | 0.1423 | 0.798 | 0.0001 | 0.0783 |
| 109.3 | A | 0.3186 | 0.588 | 0.0162 | 0.0966 |
| 110.5 | A | 0.1861 | 0.295 | 0.0006 | 0.0246 |
| 111.3 | A | 0.1776 | 1.204 | -0.0128 | 0.1272 |
| 111.8 | A | 0.0947 | 0.246 | -0.0017 | 0.0152 |
| 112.5 | A | 0.0646 | 0.646 | -0.0001 | 0.0190 |
| 112.6 | A | 0.1632 | 0.800 | -0.0005 | 0.0780 |
| 113.6 | A | 0.2204 | 0.380 | -0.0390 | 0.0410 |
| 114.5 | A | 0.2268 | 1.056 | 0.0004 | 0.1446 |
| 115.1 | A | 0.1800 | 0.461 | 0.0043 | 0.0581 |
| 117.2 | A | 0.2705 | 0.432 | -0.0396 | 0.0396 |
| 117.8 | A | 0.1284 | 0.958 | -0.0026 | 0.0628 |
| 118.2 | A | 0.2779 | 0.741 | 0.0214 | 0.1018 |
| 119.0 | A | 0.2226 | 0.668 | 0.0093 | 0.0552 |
| 120.5 | A | 0.2124 | 0.835 | -0.0093 | 0.0479 |
| 122.2 | A | 0.0435 | 0.290 | -0.0005 | 0.0054 |
| 123.2 | A | 0.1873 | 0.869 | -0.0416 | 0.0551 |
| 123.8 | A | 0.1237 | 0.891 | -0.0229 | 0.0245 |
| 124.5 | A | 0.1441 | 0.437 | -0.0009 | 0.0324 |
| 125.3 | A | 0.1556 | 0.995 | 0.0034 | 0.0818 |
| 126.2 | A | 0.1753 | 0.490 | -0.0107 | 0.0474 |
| 128.0 | A | 0.1447 | 0.737 | -0.0032 | 0.0476 |
| 128.7 | A | 0.1643 | 0.717 | 0.0092 | 0.0443 |
| 129.2 | A | 0.3876 | 0.640 | -0.0074 | 0.1387 |
| 130.0 | A | 0.1475 | 0.611 | -0.0003 | 0.0389 |
| 131.3 | A | 0.1407 | 0.479 | 0.0051 | 0.0186 |
| 132.0 | A | 0.1104 | 0.450 | -0.0104 | 0.0226 |
| 133.0 | A | 0.1975 | 0.568 | -0.0204 | 0.0428 |
| 133.8 | A | 0.1210 | 0.466 | -0.0012 | 0.0266 |
| 135.0 | A | 0.2072 | 0.688 | 0.0177 | 0.0445 |
| 137.0 | A | 0.2634 | 0.626 | 0.0210 | 0.0415 |
| 138.2 | A | 0.1818 | 0.583 | 0.0149 | 0.0241 |
| 139.4 | A | 0.4436 | 2.120 | -0.0309 | 0.3094 |
| 140.9 | A | 0.1210 | 0.549 | 0.0000 | 0.0352 |
| 142.5 | A | 0.1687 | 0.557 | 0.0071 | 0.0230 |
| 144.5 | A | 0.2019 | 0.418 | -0.0055 | 0.0202 |
| 145.2 | A | 0.1217 | 1.391 | 0.0113 | 0.0625 |
| 145.7 | A | 0.3259 | 2.047 | -0.0059 | 0.1975 |
| 147.6 | A | 0.3381 | 1.519 | -0.0010 | 0.1081 |
| 150.0 | A | 0.1188 | 1.721 | -0.0157 | 0.0485 |
| 150.6 | A | 0.1182 | 0.525 | -0.0104 | 0.0217 |
| 154.0 | A | 0.1688 | 0.469 | -0.0023 | 0.0148 |
| 155.2 | A | 0.4191 | 0.464 | 0.0000 | 0.0523 |
| 156.8 | A | 0.1542 | 0.612 | -0.0007 | 0.0310 |
| 159.1 | A | 0.1457 | 0.265 | 0.0017 | 0.0113 |
| 159.8 | A | 0.3323 | 1.516 | 0.0102 | 0.1305 |
| 163.0 | A | 0.2648 | 0.609 | 0.0130 | 0.0343 |
| 167.8 | A | 0.2911 | 0.627 | -0.0082 | 0.0390 |
| 169.7 | A | 0.2030 | 0.663 | 0.0228 | 0.0352 |
| 177.6 | A | 0.2559 | 0.525 | 0.0001 | 0.0241 |
| 186.6 | A | 0.3521 | 0.571 | -0.0032 | 0.0449 |
| 234.6 | A | 0.1177 | 1.653 | -0.0022 | 0.0279 |
| 235.7 | A | 0.0358 | 0.742 | -0.0006 | 0.0045 |
| 244.7 | A | 0.3894 | 0.669 | 0.0010 | 0.0383 |
| 258.3 | A | 0.4102 | 3.260 | -0.0004 | 0.1440 |
| 262.3 | A | 0.2511 | 1.979 | -0.0006 | 0.0540 |
| 345.3 | A | 0.3332 | 1.813 | -0.0061 | 0.0359 |
| 349.1 | A | 0.2642 | 1.409 | -0.0055 | 0.0207 |
| 433.4 | A | 1.6362 | 0.965 | -0.0176 | 0.0426 |
| 441.3 | A | 0.0508 | 0.185 | -0.0004 | 0.0004 |
| 443.3 | A | 1.4620 | 1.380 | -0.0205 | 0.0912 |
| 447.5 | A | 0.0543 | 0.113 | 0.0001 | 0.0002 |
| 518.4 | A | 0.4454 | 2.104 | 0.0019 | 0.0240 |
| 521.5 | A | 0.1662 | 0.673 | 0.0001 | 0.0024 |

Together with the electrons' part, the tensor at zero strain is:

```
 1.425  -2.013  -0.424
 0.298   0.380  -3.746
 0.365   1.679  -4.691
 1.826  -4.848   2.012
-1.662   1.553  -0.112
-1.921  -0.429   1.862
```

So r₄₂ is -0.405 from the electrons plus -4.442 from the ions, or -4.848 pm/V. The bound on d gives an error of 0.044, an error of 1.79 Å² in each atom's Raman slopes 0.817, the tests of the frequencies 0.005 and the error of ε∞ 0.041, which is 0.819 in quadrature. A slow field also strains the crystal, which adds a part that isn't included. The light's frequency is taken as zero.

The error bars are numerical, and rounded up. They leave out the functional's own error, which is usually the larger, and all effects of temperature.
